# Searches of neighbouring compositions: Ca5Mg4H14S2

DFT here is VASP in r²SCAN+rVV10. “The potential” is a learned interatomic potential.

CaMgH2S, as DFT relaxed it:
Cmcm; a 3.629, b 10.719, c 7.043, α 90.0, β 90.0, γ 90.0
Ca 4c 0.500 0.267 0.250
Mg 4b 0.500 0.000 0.500
H 8f 0.500 0.173 0.562
S 4c 0.000 0.046 0.250
Ca has 9 H/S at 2.34–3.00 Å; Mg has 6 H/S at 1.91–2.58 Å.

The relaxation of CaMgH2S on the coarser k-mesh, printed by the script:
step  energy/eV  volume/Å³  force/(eV/Å)  pressure/GPa  cycles
   1  -72.36011    136.509        0.0259         0.213       8
   2  -72.35262    139.257        0.0255        -1.027      11
   3  -72.36085     136.96         0.004        -0.051      10

VASP's OSZICAR for CaMgH2S, on the final 7×5×4 k-mesh:
       N       E                     dE             d eps       ncg     rms          rms(c)
DAV:   1    -0.723678347001E+02   -0.72368E+02   -0.15187E+00  4616   0.671E+00    0.126E+00
DAV:   2    -0.723697357645E+02   -0.19011E-02   -0.98955E-02  6728   0.298E+00    0.125E+00
DAV:   3    -0.723669335220E+02    0.28022E-02   -0.67792E-03  5960   0.451E-01    0.929E-01
DAV:   4    -0.723653248978E+02    0.16086E-02   -0.64766E-03  5904   0.389E-01    0.157E-01
DAV:   5    -0.723654922263E+02   -0.16733E-03   -0.14306E-03  5500   0.181E-01    0.645E-02
DAV:   6    -0.723655068388E+02   -0.14613E-04   -0.63673E-05  5960   0.630E-02    0.233E-02
DAV:   7    -0.723655031371E+02    0.37017E-05   -0.63344E-06  4688   0.181E-02    0.901E-03
DAV:   8    -0.723655032445E+02   -0.10743E-06   -0.17763E-06  2968   0.120E-02
   1 F= -.72365503E+02 E0= -.72365503E+02  d E =-.141199E-13

Ca3Mg2H10, as DFT relaxed it:
Ama2; a 6.829, b 16.106, c 5.921, α 90.0, β 90.0, γ 90.0
Ca 8c 0.002 0.392 0.506
Ca 4b 0.750 0.025 0.489
Mg 4b 0.750 0.225 0.478
Mg 4b 0.750 0.324 0.966
H 4b 0.750 0.002 0.088
H 8c 0.944 0.416 0.896
H 4b 0.750 0.139 0.724
H 4b 0.750 0.145 0.243
H 4b 0.750 0.323 0.651
H 4b 0.750 0.342 0.281
H 8c 0.973 0.250 0.970
H 4a 0.000 0.000 0.754
Ca has 9 H at 2.23–2.52 Å; Mg has 6 H at 1.86–2.22 Å.

The relaxation of Ca3Mg2H10 on the coarser k-mesh, printed by the script:
step   energy/eV  volume/Å³  force/(eV/Å)  pressure/GPa  cycles
   1  -170.15344      325.2        0.0482        -0.035      13
   2  -170.12973    318.739         0.048         1.015      10
   3  -170.15644    325.618        0.0087        -0.143      13

VASP's OSZICAR for Ca3Mg2H10, on the final 4×4×3 k-mesh:
       N       E                     dE             d eps       ncg     rms          rms(c)
DAV:   1    -0.170337010293E+03   -0.17034E+03   -0.47596E+00  5216   0.124E+01    0.355E+00
DAV:   2    -0.170224584236E+03    0.11243E+00   -0.62524E-01  5696   0.428E+00    0.127E+00
DAV:   3    -0.170164606420E+03    0.59978E-01   -0.79173E-02  5552   0.153E+00    0.111E+00
DAV:   4    -0.170158614624E+03    0.59918E-02   -0.40017E-02  5792   0.761E-01    0.473E-01
DAV:   5    -0.170158232595E+03    0.38203E-03   -0.52439E-03  5888   0.319E-01    0.303E-01
DAV:   6    -0.170158382216E+03   -0.14962E-03   -0.16762E-03  5464   0.152E-01    0.125E-01
DAV:   7    -0.170158348101E+03    0.34115E-04   -0.85801E-05  4688   0.552E-02    0.957E-02
DAV:   8    -0.170158326415E+03    0.21686E-04   -0.97839E-05  5544   0.519E-02    0.195E-02
DAV:   9    -0.170158327892E+03   -0.14777E-05   -0.16010E-05  3224   0.208E-02
   1 F= -.17015833E+03 E0= -.17015833E+03  d E =-.113325E-22

Ca3Mg3H8S2, as DFT relaxed it:
C2/m; a 10.828, b 3.642, c 11.226, α 90.0, β 115.2, γ 90.0
Ca 2d 0.000 0.500 0.500
Ca 4i 0.809 0.000 0.168
Mg 4i 0.159 0.000 0.359
Mg 2a 0.000 0.000 0.000
H 4i 0.803 0.500 0.306
H 4i 0.995 0.000 0.382
H 4i 0.817 0.500 0.545
H 4i 0.693 0.500 0.044
S 4i 0.971 0.500 0.828
Ca has 8 or 9 H/S at 2.24–3.06 Å; Mg has 6 or 7 H/S at 1.90–2.68 Å.

The relaxation of Ca3Mg3H8S2 on the coarser k-mesh, printed by the script:
step   energy/eV  volume/Å³  force/(eV/Å)  pressure/GPa  cycles
   1  -104.25685    199.879        0.0296         0.128      10
   2  -104.24595    203.903        0.0287        -1.037      10
   3   -104.2581     200.39        0.0072        -0.072      10

VASP's OSZICAR for Ca3Mg3H8S2, on the final 7×4×3 k-mesh:
       N       E                     dE             d eps       ncg     rms          rms(c)
DAV:   1    -0.104369451449E+03   -0.10437E+03   -0.31398E+00  7088   0.114E+01    0.293E+00
DAV:   2    -0.104294470398E+03    0.74981E-01   -0.24627E-01  7592   0.375E+00    0.121E+00
DAV:   3    -0.104264531917E+03    0.29938E-01   -0.65318E-02  7240   0.139E+00    0.104E+00
DAV:   4    -0.104263520710E+03    0.10112E-02   -0.10805E-02  7368   0.642E-01    0.309E-01
DAV:   5    -0.104262063184E+03    0.14575E-02   -0.61890E-03  7320   0.457E-01    0.189E-01
DAV:   6    -0.104262048960E+03    0.14223E-04   -0.10820E-03  7152   0.193E-01    0.784E-02
DAV:   7    -0.104262075641E+03   -0.26681E-04   -0.17174E-04  6296   0.516E-02    0.601E-02
DAV:   8    -0.104262049457E+03    0.26184E-04   -0.30937E-05  6416   0.305E-02    0.247E-02
DAV:   9    -0.104262037623E+03    0.11834E-04   -0.45261E-05  7240   0.432E-02    0.342E-02
DAV:  10    -0.104262038174E+03   -0.55130E-06   -0.35752E-06  3408   0.129E-02
   1 F= -.10426204E+03 E0= -.10426204E+03  d E =-.514808E-14

CaMg2H2S2, as DFT relaxed it:
P21/m; a 7.184, b 3.651, c 8.199, α 90.0, β 102.3, γ 90.0
Ca 2e 0.748 0.250 0.011
Mg 2e 0.590 0.750 0.341
Mg 2e 0.928 0.250 0.667
H 2e 0.969 0.750 0.097
H 2e 0.420 0.250 0.901
S 2e 0.169 0.750 0.642
S 2e 0.672 0.750 0.697
Ca has 9 H/S at 2.33–3.11 Å; Mg has 6 H/S at 1.92–2.85 Å.

The relaxation of CaMg2H2S2 on the coarser k-mesh, printed by the script:
step   energy/eV  volume/Å³  force/(eV/Å)  pressure/GPa  cycles
   1   -102.3807    209.446        0.0243         0.277       8
   2  -102.36933    213.663        0.0218        -1.035      12
   3  -102.38167    210.149        0.0018         0.014      10

VASP's OSZICAR for CaMg2H2S2, on the final 6×4×3 k-mesh:
       N       E                     dE             d eps       ncg     rms          rms(c)
DAV:   1    -0.102399915300E+03   -0.10240E+03   -0.23307E+00  3472   0.783E+00    0.180E+00
DAV:   2    -0.102397328804E+03    0.25865E-02   -0.14419E-01  4576   0.312E+00    0.154E+00
DAV:   3    -0.102391344824E+03    0.59840E-02   -0.11989E-02  4360   0.581E-01    0.112E+00
DAV:   4    -0.102389359473E+03    0.19854E-02   -0.42352E-03  4664   0.357E-01    0.280E-01
DAV:   5    -0.102389207330E+03    0.15214E-03   -0.89260E-04  4304   0.147E-01    0.738E-02
DAV:   6    -0.102389203633E+03    0.36973E-05   -0.93671E-05  4512   0.770E-02    0.243E-02
DAV:   7    -0.102389199932E+03    0.37002E-05   -0.18992E-05  3104   0.183E-02
   1 F= -.10238920E+03 E0= -.10238920E+03  d E =-.198967E-16

MgS, as DFT relaxed it:
Fm-3m; a 5.181, b 5.181, c 5.181, α 90.0, β 90.0, γ 90.0
Mg 4a 0.000 0.000 0.000
S 4b 0.500 0.000 0.000
Mg has 6 S at 2.59 Å.

The relaxation of MgS on the coarser k-mesh, printed by the script:
step  energy/eV  volume/Å³  force/(eV/Å)  pressure/GPa  cycles
   1   -15.2587     35.331             0        -1.212       8
   2  -15.26082     34.629             0         0.406       8
   3  -15.26097     34.769             0          0.08       8

VASP's OSZICAR for MgS, on the final 8×8×8 k-mesh:
       N       E                     dE             d eps       ncg     rms          rms(c)
DAV:   1    -0.152637181358E+02   -0.15264E+02   -0.43742E-01  2112   0.144E+00    0.901E-01
DAV:   2    -0.152634022392E+02    0.31590E-03   -0.62963E-03  2512   0.221E-01    0.610E-01
DAV:   3    -0.152630883159E+02    0.31392E-03   -0.26822E-03  2544   0.101E-01    0.840E-02
DAV:   4    -0.152630451655E+02    0.43150E-04   -0.27407E-04  2400   0.326E-02    0.398E-02
DAV:   5    -0.152630373225E+02    0.78429E-05   -0.15108E-05  2512   0.139E-02    0.226E-02
DAV:   6    -0.152630410168E+02   -0.36943E-05   -0.42501E-07  2368   0.163E-03    0.414E-03
DAV:   7    -0.152630417792E+02   -0.76238E-06   -0.70820E-08  1552   0.472E-04    0.271E-04
DAV:   8    -0.152630416968E+02    0.82364E-07   -0.23375E-09  1472   0.160E-04
   1 F= -.15263042E+02 E0= -.15263042E+02  d E =-.197854E-31

The lowest states of the two searches for CaMgH2S, in the potential:
group  atoms  Å³/atom  meV/atom
Cmcm      10    13.65       0.0
Cmcm      10    13.65       0.0
Cm        30    14.41      46.1
Cm        30    13.99      46.7
P1        30    14.00      50.5
P4mm       5    15.25      51.2
P4mm       5    15.25      51.2
P1        30    14.20      52.2
P1        30    14.19      53.1
P1        30    14.11      55.9
P1        30    13.91      56.0
P1        30    14.05      56.3

The lowest of them:
Cmcm; a 3.615, b 10.696, c 7.060, α 90.0, β 90.0, γ 90.0
Ca 4c 0.500 0.267 0.750
Mg 4b 0.500 0.000 0.000
H 8f 0.500 0.173 0.062
S 4c 0.000 0.046 0.750
Ca has 9 H/S at 2.33–2.99 Å; Mg has 6 H/S at 1.90–2.57 Å.

The lowest states of the two searches for Ca3Mg2H6S2, in the potential:
group   atoms  Å³/atom  meV/atom
I4/mmm     26    13.88       0.0
Pm         26    13.99       6.2
Cm         13    14.05       8.4
P-1        26    14.16      10.9
C2/c       26    13.92      11.5
C2/c       26    13.92      11.5
C2         13    13.55      11.7
C2         13    13.55      11.7
Cc         26    14.49      12.5
Cc         26    14.49      12.5
C2/c       26    13.95      18.1
C2/c       26    13.95      18.4

The lowest of them:
P21; a 3.673, b 3.673, c 26.740, α 90.0, β 90.1, γ 90.0
Ca 2a 0.747 0.618 0.151
Ca 2a 0.749 0.618 0.349
Ca 2a 0.752 0.618 0.750
Mg 2a 0.250 0.118 0.451
Mg 2a 0.250 0.116 0.049
H 2a 0.749 0.118 0.300
H 2a 0.249 0.618 0.300
H 2a 0.247 0.618 0.200
H 2a 0.748 0.118 0.200
H 2a 0.249 0.118 0.376
H 2a 0.252 0.116 0.124
S 2a 0.250 0.118 0.547
S 2a 0.249 0.116 0.953
Ca has 5 or 8 H/S at 2.25–2.76 Å; Mg has 6 H/S at 1.99–2.60 Å.

The lowest states of the two searches for Ca3Mg3H8S2, in the potential:
group  atoms  Å³/atom  meV/atom
C2/m      16    12.49       0.0
C2/m      16    12.49       0.0
P1        32    12.52       1.8
P1        32    12.53       2.0
P1        32    12.50       6.3
P1        32    12.50       6.3
P1        32    12.53       8.2
P1        32    12.57      17.5
P21       32    12.47      22.9
P-1       32    12.49      25.9
Cm        16    12.47      26.0
Cm        16    12.47      26.0

The lowest of them:
C2/m; a 10.807, b 3.633, c 11.235, α 90.0, β 115.0, γ 90.0
Ca 2d 0.000 0.500 0.500
Ca 4i 0.808 0.000 0.168
Mg 4i 0.159 0.000 0.359
Mg 2a 0.000 0.000 0.000
H 4i 0.803 0.500 0.306
H 4i 0.995 0.000 0.382
H 4i 0.817 0.500 0.546
H 4i 0.693 0.500 0.044
S 4i 0.972 0.500 0.828
Ca has 8 or 9 H/S at 2.24–3.04 Å; Mg has 6 or 7 H/S at 1.89–2.68 Å.

The lowest states of the two searches for Ca2Mg3H6S2, in the potential:
group  atoms  Å³/atom  meV/atom
P21/c     26    14.42       0.0
Immm      13    12.88       0.3
Immm      13    12.88       0.3
Cc        26    13.42       5.9
P1        26    13.42       6.0
Pc        26    13.12       8.2
P1        39    13.22       8.7
C2        13    13.18      10.0
P-1       13    13.74      10.4
P1        26    13.76      20.5
P-1       13    14.41      20.8
P1        26    13.91      20.9

The lowest of them:
P21/c; a 5.738, b 8.649, c 7.571, α 90.0, β 94.0, γ 90.0
Ca 4e 0.521 0.088 0.231
Mg 4e 0.990 0.857 0.386
Mg 2a 0.000 0.000 0.000
H 4e 0.817 0.046 0.782
H 4e 0.803 0.036 0.437
H 4e 0.156 0.670 0.388
S 4e 0.707 0.810 0.093
Ca has 6 H/S at 2.21–2.86 Å; Mg has 6 H/S at 1.87–2.74 Å.

The lowest states of the two searches for Ca4Mg3H8S3, in the potential:
group  atoms  Å³/atom  meV/atom
P1        18    13.89       0.0
P1        36    13.92       0.1
P1        36    13.82       4.0
Cm        18    13.89      10.4
Cm        18    13.62      12.7
P1        36    13.82      13.6
P1        36    13.76      14.0
P1        36    13.80      20.3
P1        36    14.49      21.3
P1        36    14.45      22.9
P1        36    13.83      24.4
Cm        18    14.19      25.5

The lowest of them:
P1; a 3.623, b 8.949, c 8.996, α 113.8, β 100.7, γ 101.2
Ca 0.018 0.330 0.534
Ca 0.846 0.768 0.757
Ca 0.689 0.185 0.053
Ca 0.146 0.934 0.223
Mg 0.775 0.491 0.918
Mg 0.134 0.596 0.357
Mg 0.428 0.040 0.634
H 0.845 0.480 0.131
H 0.444 0.941 0.781
H 0.747 0.110 0.268
H 0.657 0.471 0.686
H 0.162 0.608 0.572
H 0.295 0.379 0.312
H 0.402 0.149 0.493
H 0.096 0.027 0.022
S 0.740 0.826 0.437
S 0.112 0.250 0.823
S 0.415 0.712 0.978
Ca has 8 or 9 H/S at 2.22–3.17 Å; Mg has 5 or 6 H/S at 1.84–2.67 Å.

The lowest states of the two searches for Ca5Mg4H10S4, in the potential:
group  atoms  Å³/atom  meV/atom
P1        46    14.36       0.0
Cm        23    14.39       1.1
P1        46    14.59       3.6
P1        46    14.44       5.1
P1        23    14.64       5.4
Cm        46    14.68       8.0
P1        46    14.65      13.5
P1        46    14.67      13.6
P1        46    14.91      16.0
P1        46    14.71      16.6
P1        46    14.71      17.5
P1        46    14.78      18.0

The lowest of them:
P1; a 7.531, b 9.505, c 10.178, α 79.9, β 68.4, γ 78.9
Ca 0.293 0.818 0.999
Ca 0.749 0.740 0.647
Ca 0.128 0.440 0.023
Ca 0.794 0.195 0.325
Ca 0.580 0.374 0.654
Ca 0.802 0.824 0.984
Ca 0.245 0.738 0.647
Ca 0.632 0.434 0.020
Ca 0.287 0.199 0.322
Ca 0.076 0.377 0.652
Mg 0.940 0.479 0.377
Mg 0.905 0.067 0.620
Mg 0.598 0.805 0.328
Mg 0.471 0.123 0.992
Mg 0.440 0.469 0.377
Mg 0.402 0.083 0.635
Mg 0.129 0.826 0.348
Mg 0.972 0.123 0.994
H 0.689 0.420 0.409
H 0.835 0.503 0.573
H 0.882 0.302 0.084
H 0.944 0.241 0.481
H 0.585 0.711 0.504
H 0.654 0.131 0.599
H 0.040 0.344 0.248
H 0.888 0.944 0.469
H 0.441 0.890 0.683
H 0.551 0.935 0.920
H 0.187 0.419 0.409
H 0.341 0.504 0.571
H 0.384 0.304 0.080
H 0.435 0.244 0.482
H 0.072 0.689 0.511
H 0.170 0.102 0.589
H 0.540 0.337 0.247
H 0.310 0.882 0.430
H 0.923 0.883 0.718
H 0.060 0.936 0.920
S 0.434 0.591 0.840
S 0.968 0.695 0.206
S 0.781 0.218 0.829
S 0.158 0.042 0.170
S 0.934 0.585 0.842
S 0.476 0.678 0.193
S 0.273 0.230 0.831
S 0.651 0.037 0.181
Ca has 6 to 8 H/S at 2.21–3.09 Å; Mg has 4 to 6 H/S at 1.81–2.76 Å.

The lowest states of the two searches for Ca2MgH2S2, in the potential:
group  atoms  Å³/atom  meV/atom
Cmce      14    16.70       0.0
Cmce      14    16.70       0.0
Cm        63    16.72       5.1
C2/m       7    15.92      10.9
C2/m       7    15.92      10.9
C2        21    16.77      15.0
C2        21    16.77      15.0
P21/m     14    16.98      17.5
P1        63    16.87      18.1
Pmma      14    16.30      20.9
P2/m      14    16.41      20.9
C2/m      21    16.79      21.6

The lowest of them:
Cmce; a 14.978, b 5.587, c 5.587, α 90.0, β 90.0, γ 90.0
Ca 8d 0.355 0.500 0.000
Mg 4b 0.000 0.000 0.500
H 8f 0.000 0.670 0.330
S 8d 0.336 0.000 0.000
Ca has 5 S at 2.81–2.86 Å; Mg has 2 S at 2.45 Å.

The lowest states of the two searches for CaMg2H2S2, in the potential:
group  atoms  Å³/atom  meV/atom
P21/m     14    14.96       0.0
P21/m     14    14.96       0.0
Pm        28    15.30      21.3
P-1       14    15.14      23.1
P-1       28    15.82      24.8
P-1       14    15.20      25.4
P-1       14    15.20      25.4
Pm        28    15.52      25.7
C2/m      14    15.26      26.4
P1        21    15.92      28.2
Pm        28    15.49      30.5
C2/m      14    15.61      30.6

The lowest of them:
P21/m; a 7.177, b 3.643, c 8.197, α 90.0, β 102.3, γ 90.0
Ca 2e 0.748 0.750 0.011
Mg 2e 0.590 0.250 0.340
Mg 2e 0.928 0.750 0.667
H 2e 0.969 0.250 0.098
H 2e 0.420 0.750 0.901
S 2e 0.169 0.250 0.641
S 2e 0.673 0.250 0.697
Ca has 9 H/S at 2.34–3.10 Å; Mg has 6 H/S at 1.91–2.86 Å.

The lowest states of the two searches for Ca6Mg3H14S2, in the potential:
group  atoms  Å³/atom  meV/atom
P-1       25    12.67       0.0
P1        50    12.92       3.0
P1        50    12.89       4.3
P-1       25    13.03       5.5
P1        25    13.10       5.9
P1        50    12.93       6.0
P1        50    12.87       6.4
P1        50    13.03       7.2
P1        25    13.00       9.7
P1        25    12.86      11.0
P1        25    12.97      11.1
P1        50    12.88      11.3

The lowest of them:
P-1; a 5.904, b 6.381, c 9.454, α 86.0, β 77.3, γ 65.8
Ca 2i 0.359 0.626 0.674
Ca 2i 0.151 0.206 0.538
Ca 2i 0.319 0.362 0.056
Mg 2i 0.633 0.091 0.742
Mg 1a 0.000 0.000 0.000
H 2i 0.732 0.276 0.086
H 2i 0.270 0.024 0.083
H 2i 0.427 0.838 0.459
H 2i 0.988 0.942 0.640
H 2i 0.769 0.471 0.511
H 2i 0.610 0.377 0.813
H 2i 0.372 0.205 0.293
S 2i 0.149 0.294 0.819
Ca has 6 or 8 H/S at 2.25–2.99 Å; Mg has 6 H/S at 1.87–2.73 Å.

The lowest states of the two searches for Ca4Mg5H14S2, in the potential:
group  atoms  Å³/atom  meV/atom
Pmn21     50    12.11       0.0
P21       50    12.09       0.7
P1        25    12.45       2.4
P1        50    12.24       3.4
P1        50    12.26       4.6
P1        25    12.54       5.6
P1        25    12.60       6.2
P1        25    12.33       6.5
P1        50    12.44       6.9
Cm        25    13.20       7.0
P1        50    12.47       7.6
P1        25    12.37       8.2

The lowest of them:
Pmn21; a 12.042, b 13.549, c 3.711, α 90.0, β 90.0, γ 90.0
Ca 4b 0.648 0.769 0.492
Ca 2a 0.500 0.566 0.005
Ca 2a 0.500 0.968 0.990
Mg 4b 0.685 0.065 0.489
Mg 4b 0.296 0.409 0.576
Mg 2a 0.500 0.273 0.982
H 4b 0.603 0.935 0.490
H 4b 0.686 0.034 0.989
H 4b 0.330 0.294 0.948
H 4b 0.308 0.476 0.053
H 4b 0.285 0.837 0.989
H 4b 0.663 0.660 0.998
H 2a 0.500 0.658 0.501
H 2a 0.500 0.796 0.997
S 2a 0.500 0.412 0.498
S 2a 0.500 0.142 0.480
Ca has 6 or 9 H/S at 2.21–3.03 Å; Mg has 4 or 6 H/S at 1.79–2.68 Å.

The lowest states of the two searches for Ca3Mg2H10, in the potential:
group  atoms  Å³/atom  meV/atom
Ama2      30    10.84       0.0
P-1       30    11.00       8.1
P1        30    11.38       9.7
P1        30    11.38       9.7
P-1       30    11.08      11.0
P-1       30    11.08      11.0
Pmn21     30    10.65      11.2
Pmn21     30    10.64      11.2
P1        30    11.35      11.3
P1        30    11.35      11.3
C2/c      30    11.67      11.4
Amm2      15    10.65      11.6

The lowest of them:
Ama2; a 6.819, b 16.118, c 5.917, α 90.0, β 90.0, γ 90.0
Ca 8c 0.002 0.392 0.506
Ca 4b 0.750 0.025 0.490
Mg 4b 0.750 0.224 0.480
Mg 4b 0.750 0.324 0.966
H 4b 0.750 0.002 0.089
H 8c 0.944 0.416 0.895
H 4b 0.750 0.139 0.724
H 4b 0.750 0.146 0.242
H 4b 0.750 0.322 0.652
H 4b 0.750 0.344 0.279
H 8c 0.974 0.250 0.968
H 4a 0.000 0.000 0.755
Ca has 9 H at 2.23–2.53 Å; Mg has 5 or 6 H at 1.86–2.03 Å.
